# A search for the first reaction for S3: TlPd2Cl5

Its self-consistent runs, the preliminary ones and those for corrections included. Energies and band edges depend on the cutoff and k-points, and different programs and functionals share no zero
| Program | Functional | Cutoff (eV) | Cell | Å³/atom | k-points | Energy (eV) | Pressure (GPa) | Largest force (eV/Å) |
| --- | --- | --- | --- | --- | --- | --- | --- | --- |
| VASP | r2scan+rvv10 (spin) | 500 | Pd2Cl4 | 23.257 | 14 | −69.23004 |  | 0.0046 |
| VASP | r2scan+rvv10 | 600 | Pd2Cl4 | 21.706 | 14 | −69.29580 | −0.017 | 0.0032 |
| VASP | r2scan+rvv10 | 600 | Pd2Cl4 | 21.706 | 64 | −69.29589 | 0.092 | 0.0048 |
| VASP | r2scan+rvv10 | 600 | Pd2Cl4 | 21.706 | 52 | −69.29586 | 0.091 | 0.0048 |
| VASP | r2scan+rvv10 (spin) | 500 | Tl1Pd1Cl3 | 23.754 | 8 | −95.52814 |  | 0.0000 |
| VASP | r2scan+rvv10 | 600 | Tl1Pd1Cl3 | 23.282 | 8 | −95.55498 | 0.111 | 0.0000 |
| VASP | r2scan+rvv10 (spin) | 500 | Tl1Pd1Cl3 | 23.282 | 10 | −95.50391 |  | 0.0000 |
| VASP | r2scan+rvv10 | 500 | Tl1Pd1Cl3 | 23.282 | 10 | −95.50262 |  | 0.0000 |
| VASP | r2scan+rvv10 | 600 | Tl1Pd1Cl3 | 23.282 | 28 | −95.51882 | 0.284 | 0.0000 |
| VASP | r2scan+rvv10 | 600 | N1H3 | 487.500 | 1 | −20.19735 | −0.005 | 0.0042 |
| VASP | r2scan+rvv10 | 600 | N1H3 | 487.500 | 1 | −20.19734 | −0.005 | 0.0042 |
| VASP | r2scan+rvv10 (spin) | 500 | H12N4 | 7.914 | 8 | −82.50638 |  | 0.1259 |
| VASP | r2scan+rvv10 | 600 | H12N4 | 7.282 | 6 | −82.60072 | −0.082 | 0.0177 |
| VASP | r2scan+rvv10 | 600 | H12N4 | 7.282 | 22 | −82.60153 | −0.387 | 0.0177 |
| VASP | r2scan+rvv10 (spin) | 500 | H12N4 | 9.545 | 6 | −82.32498 |  | 0.1513 |
| VASP | r2scan+rvv10 | 600 | H12N4 | 7.247 | 4 | −82.60042 | −0.062 | 0.0246 |
| VASP | r2scan+rvv10 | 600 | H12N4 | 7.211 | 6 | −82.60067 | −0.013 | 0.0100 |
| VASP | r2scan+rvv10 | 600 | H12N4 | 7.211 | 22 | −82.60118 | −0.214 | 0.0098 |
| VASP | r2scan+rvv10 (spin) | 500 | H12N4 | 7.139 | 16 | −82.50115 |  | 0.1268 |
| VASP | r2scan+rvv10 | 600 | H12N4 | 6.924 | 10 | −82.57303 | −0.030 | 0.0196 |
| VASP | r2scan+rvv10 | 600 | H12N4 | 6.924 | 48 | −82.57322 | −0.315 | 0.0191 |
| VASP | r2scan+rvv10 (spin) | 500 | Pd1Cl4N2H8 | 14.123 | 8 | −99.81214 |  | 0.1520 |
| VASP | r2scan+rvv10 | 600 | Pd1Cl4N2H8 | 14.048 | 7 | −99.87481 | −0.010 | 0.0062 |
| VASP | r2scan+rvv10 | 600 | Pd1Cl4N2H8 | 14.048 | 18 | −99.87635 | −0.052 | 0.0069 |
| VASP | r2scan+rvv10 (spin) | 500 | Tl16Pd12Cl40 | 27.310 | 3 | −1389.15850 |  | 0.1793 |
| VASP | r2scan+rvv10 | 600 | Tl16Pd12Cl40 | 25.512 | 2 | −1390.01121 | 0.010 | 0.0052 |
| VASP | r2scan+rvv10 | 600 | Tl16Pd12Cl40 | 25.512 | 6 | −1390.00378 | 0.063 | 0.0075 |
